# A comparison of methods: Ba4SnW3O14 (part 1 of 2)

The nominal charges in Ba4SnW3O14 are Ba +2, Sn +2, W +6 and O -2.

VASP's OUTCAR for polymorph S1, relaxed in r2SCAN+D3(BJ)
  FREE ENERGIE OF THE ION-ELECTRON SYSTEM (eV)
  ---------------------------------------------------
  free  energy   TOTEN  =      -442.50634509 eV
  energy  without entropy=     -442.50634509  energy(sigma->0) =     -442.50634509
 Edisp (eV)   -2.13764
  in kB      -2.28546    -1.95933    -2.22120     0.00000     0.00000     0.21890
  external pressure =       -2.16 kB  Pullay stress =        0.00 kB
 VOLUME and BASIS-vectors are now :
 -----------------------------------------------------------------------------
  energy-cutoff  :      600.00
  volume of cell :      337.57
      direct lattice vectors                 reciprocal lattice vectors
    -2.211345675 -0.000000000  6.845834797     0.000201974  0.000000000  0.146139465
     4.263234468 -5.785724049 -0.005892062     0.117334226 -0.086419607  0.037901372
     4.263234468  5.785724049 -0.005892062     0.117334226  0.086419607  0.037901372
  length of vectors
     7.194129812  7.186779919  7.186779919     0.146139605  0.150572850  0.150572850

VASP's OUTCAR for polymorph S1, relaxed in r2SCAN+D4
  FREE ENERGIE OF THE ION-ELECTRON SYSTEM (eV)
  ---------------------------------------------------
  free  energy   TOTEN  =      -442.07385059 eV
  energy  without entropy=     -442.07385059  energy(sigma->0) =     -442.07385059
  Edisp (eV):   -1.69450
  in kB      -2.89061    -2.87319    -2.93566     0.00000     0.00000    -0.17006
  external pressure =       -2.90 kB  Pullay stress =        0.00 kB
 VOLUME and BASIS-vectors are now :
 -----------------------------------------------------------------------------
  energy-cutoff  :      600.00
  volume of cell :      339.46
      direct lattice vectors                 reciprocal lattice vectors
    -2.216776971 -0.000000000  6.851998864     0.000108704  0.000000000  0.145977983
     4.282188377 -5.786026269 -0.003188764     0.116790865 -0.086415093  0.037784493
     4.282188377  5.786026269 -0.003188764     0.116790865  0.086415093  0.037784493
  length of vectors
     7.201665681  7.198280868  7.198280868     0.145978023  0.150117762  0.150117762

VASP's OUTCAR for polymorph S1, relaxed in r2SCAN+rVV10
  FREE ENERGIE OF THE ION-ELECTRON SYSTEM (eV)
  ---------------------------------------------------
  free  energy   TOTEN  =      -434.78423766 eV
  energy  without entropy=     -434.78423766  energy(sigma->0) =     -434.78423766
  in kB      -3.16763    -3.11558    -2.96583     0.00000    -0.00000    -0.24435
  external pressure =       -3.08 kB  Pullay stress =        0.00 kB
 VOLUME and BASIS-vectors are now :
 -----------------------------------------------------------------------------
  energy-cutoff  :      600.00
  volume of cell :      335.67
      direct lattice vectors                 reciprocal lattice vectors
    -2.191483604  0.000000000  6.834458856    -0.000036128 -0.000000000  0.146305779
     4.239900583 -5.791418618  0.001046968     0.117917957 -0.086334633  0.037810641
     4.239900583  5.791418618  0.001046968     0.117917957  0.086334633  0.037810641
  length of vectors
     7.177215911  7.177554434  7.177554434     0.146305783  0.150956808  0.150956808

VASP's OUTCAR for polymorph S5, relaxed in r2SCAN+D3(BJ)
  FREE ENERGIE OF THE ION-ELECTRON SYSTEM (eV)
  ---------------------------------------------------
  free  energy   TOTEN  =      -442.47431120 eV
  energy  without entropy=     -442.47431120  energy(sigma->0) =     -442.47431120
 Edisp (eV)   -2.11986
  in kB      -2.37671    -2.17091    -2.24187     0.00000     0.00000     0.02377
  external pressure =       -2.26 kB  Pullay stress =        0.00 kB
 VOLUME and BASIS-vectors are now :
 -----------------------------------------------------------------------------
  energy-cutoff  :      600.00
  volume of cell :      340.36
      direct lattice vectors                 reciprocal lattice vectors
    -2.148134420 -0.000000000  6.861793731     0.000066037  0.000000000  0.145755162
     4.288045732 -5.784596934 -0.001942783     0.116619775 -0.086436446  0.036508669
     4.288045732  5.784596934 -0.001942783     0.116619775  0.086436446  0.036508669
  length of vectors
     7.190180436  7.200618144  7.200618144     0.145755177  0.149680707  0.149680707

VASP's OUTCAR for polymorph S5, relaxed in r2SCAN+D4
  FREE ENERGIE OF THE ION-ELECTRON SYSTEM (eV)
  ---------------------------------------------------
  free  energy   TOTEN  =      -442.04741275 eV
  energy  without entropy=     -442.04741275  energy(sigma->0) =     -442.04741275
  Edisp (eV):   -1.68323
  in kB      -2.75038    -2.69123    -2.78391     0.00000     0.00000    -0.03745
  external pressure =       -2.74 kB  Pullay stress =        0.00 kB
 VOLUME and BASIS-vectors are now :
 -----------------------------------------------------------------------------
  energy-cutoff  :      600.00
  volume of cell :      342.19
      direct lattice vectors                 reciprocal lattice vectors
    -2.158196492 -0.000000000  6.871988194     0.000089089  0.000000000  0.145546273
     4.305932612 -5.783157689 -0.002635660     0.116141190 -0.086457957  0.036474962
     4.305932612  5.783157689 -0.002635660     0.116141190  0.086457957  0.036474962
  length of vectors
     7.202918425  7.210130059  7.210130059     0.145546300  0.149312347  0.149312347

VASP's OUTCAR for polymorph S5, relaxed in r2SCAN+rVV10
  FREE ENERGIE OF THE ION-ELECTRON SYSTEM (eV)
  ---------------------------------------------------
  free  energy   TOTEN  =      -434.74432355 eV
  energy  without entropy=     -434.74432355  energy(sigma->0) =     -434.74432355
  in kB      -3.30415    -2.92822    -3.41156     0.00000     0.00000     0.14187
  external pressure =       -3.21 kB  Pullay stress =        0.00 kB
 VOLUME and BASIS-vectors are now :
 -----------------------------------------------------------------------------
  energy-cutoff  :      600.00
  volume of cell :      337.67
      direct lattice vectors                 reciprocal lattice vectors
    -2.132168275 -0.000000000  6.849713661    -0.000039086  0.000000000  0.145979338
     4.258709202 -5.787350641  0.001140258     0.117396682 -0.086395318  0.036543058
     4.258709202  5.787350641  0.001140258     0.117396682  0.086395318  0.036543058
  length of vectors
     7.173891468  7.185404151  7.185404151     0.145979343  0.150271511  0.150271511

VASP's OUTCAR for polymorph S2, relaxed in r2SCAN+D3(BJ)
  FREE ENERGIE OF THE ION-ELECTRON SYSTEM (eV)
  ---------------------------------------------------
  free  energy   TOTEN  =      -884.99600113 eV
  energy  without entropy=     -884.99600113  energy(sigma->0) =     -884.99600113
 Edisp (eV)   -4.25362
  in kB      -2.38816    -2.07858    -2.08910     0.00000     0.00000    -0.07193
  external pressure =       -2.19 kB  Pullay stress =        0.00 kB
 VOLUME and BASIS-vectors are now :
 -----------------------------------------------------------------------------
  energy-cutoff  :      600.00
  volume of cell :      678.48
      direct lattice vectors                 reciprocal lattice vectors
     4.284315238 -5.773394677  0.002103102     0.116687008 -0.086604161  0.036172964
     4.284315238  5.773394677  0.002103102     0.116687008  0.086604161  0.036172964
    -4.250996653  0.000000000 13.712895589    -0.000035792  0.000000000  0.072912963
  length of vectors
     7.189398277  7.189398277 14.356687570     0.149748528  0.149748528  0.072912972

VASP's OUTCAR for polymorph S2, relaxed in r2SCAN+D4
  FREE ENERGIE OF THE ION-ELECTRON SYSTEM (eV)
  ---------------------------------------------------
  free  energy   TOTEN  =      -884.13829465 eV
  energy  without entropy=     -884.13829465  energy(sigma->0) =     -884.13829465
  Edisp (eV):   -3.37231
  in kB      -2.75024    -2.57711    -2.50897     0.00000     0.00000    -0.10579
  external pressure =       -2.61 kB  Pullay stress =        0.00 kB
 VOLUME and BASIS-vectors are now :
 -----------------------------------------------------------------------------
  energy-cutoff  :      600.00
  volume of cell :      682.79
      direct lattice vectors                 reciprocal lattice vectors
     4.303336061 -5.773321032  0.002859815     0.116164948 -0.086605265  0.036083458
     4.303336061  5.773321032  0.002859815     0.116164948  0.086605265  0.036083458
    -4.267467151 -0.000000000 13.738430897    -0.000048362  0.000000000  0.072773494
  length of vectors
     7.200690604  7.200690604 14.385957021     0.149321074  0.149321074  0.072773510

VASP's OUTCAR for polymorph S2, relaxed in r2SCAN+rVV10
  FREE ENERGIE OF THE ION-ELECTRON SYSTEM (eV)
  ---------------------------------------------------
  free  energy   TOTEN  =      -869.54306024 eV
  energy  without entropy=     -869.54306024  energy(sigma->0) =     -869.54306024
  in kB      -2.40946    -2.22981    -1.86125     0.00000    -0.00000    -0.14203
  external pressure =       -2.17 kB  Pullay stress =        0.00 kB
 VOLUME and BASIS-vectors are now :
 -----------------------------------------------------------------------------
  energy-cutoff  :      600.00
  volume of cell :      673.45
      direct lattice vectors                 reciprocal lattice vectors
     4.257993595 -5.777762804 -0.002400845     0.117446631 -0.086538686  0.036238091
     4.257993595  5.777762804 -0.002400845     0.117446631  0.086538686  0.036238091
    -4.223881392  0.000000000 13.689480473     0.000041195 -0.000000000  0.073061502
  length of vectors
     7.177259800  7.177259800 14.326306210     0.150319175  0.150319175  0.073061514

VASP's OUTCAR for polymorph S3, relaxed in r2SCAN+D3(BJ)
  FREE ENERGIE OF THE ION-ELECTRON SYSTEM (eV)
  ---------------------------------------------------
  free  energy   TOTEN  =      -884.97718261 eV
  energy  without entropy=     -884.97718261  energy(sigma->0) =     -884.97718261
 Edisp (eV)   -4.26479
  in kB      -2.29555    -1.88371    -2.00217    -0.00000    -0.00000    -0.06274
  external pressure =       -2.06 kB  Pullay stress =        0.00 kB
 VOLUME and BASIS-vectors are now :
 -----------------------------------------------------------------------------
  energy-cutoff  :      600.00
  volume of cell :      676.79
      direct lattice vectors                 reciprocal lattice vectors
     4.268488854 -5.786663919 -0.001943760     0.117153770 -0.086405571  0.035785987
     4.268488854  5.786663919 -0.001943760     0.117153770  0.086405571  0.035785987
    -4.185397370  0.000000000 13.701873687     0.000033239 -0.000000000  0.072992872
  length of vectors
     7.190652278  7.190652278 14.326859170     0.149905188  0.149905188  0.072992880

VASP's OUTCAR for polymorph S3, relaxed in r2SCAN+D4
  FREE ENERGIE OF THE ION-ELECTRON SYSTEM (eV)
  ---------------------------------------------------
  free  energy   TOTEN  =      -884.11611320 eV
  energy  without entropy=     -884.11611320  energy(sigma->0) =     -884.11611320
  Edisp (eV):   -3.38175
  in kB      -2.41217    -2.23741    -2.36033    -0.00000    -0.00000    -0.05465
  external pressure =       -2.34 kB  Pullay stress =        0.00 kB
 VOLUME and BASIS-vectors are now :
 -----------------------------------------------------------------------------
  energy-cutoff  :      600.00
  volume of cell :      680.78
      direct lattice vectors                 reciprocal lattice vectors
     4.288026761 -5.786455128 -0.001682467     0.116617769 -0.086408689  0.035730278
     4.288026761  5.786455128 -0.001682467     0.116617769  0.086408689  0.035730278
    -4.203683883  0.000000000 13.720134951     0.000028601 -0.000000000  0.072894344
  length of vectors
     7.202099644  7.202099644 14.349671120     0.149475143  0.149475143  0.072894349

VASP's OUTCAR for polymorph S3, relaxed in r2SCAN+rVV10
  FREE ENERGIE OF THE ION-ELECTRON SYSTEM (eV)
  ---------------------------------------------------
  free  energy   TOTEN  =      -869.52724083 eV
  energy  without entropy=     -869.52724083  energy(sigma->0) =     -869.52724083
  in kB      -2.07869    -2.13206    -1.78377    -0.07914     0.12620     0.08418
  external pressure =       -2.00 kB  Pullay stress =        0.00 kB
 VOLUME and BASIS-vectors are now :
 -----------------------------------------------------------------------------
  energy-cutoff  :      600.00
  volume of cell :      671.93
      direct lattice vectors                 reciprocal lattice vectors
     7.177851809 -0.003485290  0.000503418     0.139336277  0.043948952  0.035808657
    -2.159580607  6.845369856  0.001705947     0.000068426  0.146096801  0.035836036
    -2.456966465 -3.353481050 13.676205061    -0.000005137 -0.000019842  0.073113911
  length of vectors
     7.177852673  7.177943979 14.294093334     0.150427286  0.150427728  0.073113914

VASP's OUTCAR for polymorph S9, relaxed in r2SCAN+D3(BJ)
  FREE ENERGIE OF THE ION-ELECTRON SYSTEM (eV)
  ---------------------------------------------------
  free  energy   TOTEN  =      -884.85096152 eV
  energy  without entropy=     -884.85096152  energy(sigma->0) =     -884.85096152
 Edisp (eV)   -4.25115
  in kB      -2.57020    -2.52375    -2.33566     0.04117     0.00737    -0.03024
  external pressure =       -2.48 kB  Pullay stress =        0.00 kB
 VOLUME and BASIS-vectors are now :
 -----------------------------------------------------------------------------
  energy-cutoff  :      600.00
  volume of cell :      678.99
      direct lattice vectors                 reciprocal lattice vectors
     8.545808343  0.004007287 -0.001808390     0.117010376  0.027795013  0.032974331
    -2.125417135  8.955814395 -0.007008984    -0.000048471  0.111662184  0.018379339
    -2.153156144 -1.461295781  8.872305652     0.000023811  0.000093877  0.112731514
  length of vectors
     8.545809474  9.204567269  9.246041008     0.124704841  0.113164685  0.112731556

VASP's OUTCAR for polymorph S9, relaxed in r2SCAN+D4
  FREE ENERGIE OF THE ION-ELECTRON SYSTEM (eV)
  ---------------------------------------------------
  free  energy   TOTEN  =      -883.99468053 eV
  energy  without entropy=     -883.99468053  energy(sigma->0) =     -883.99468053
  Edisp (eV):   -3.36275
  in kB      -4.01862    -3.83970    -3.77453     0.00838     0.02419    -0.03424
  external pressure =       -3.88 kB  Pullay stress =        0.00 kB
 VOLUME and BASIS-vectors are now :
 -----------------------------------------------------------------------------
  energy-cutoff  :      600.00
  volume of cell :      685.27
      direct lattice vectors                 reciprocal lattice vectors
     8.616449472  0.007883702 -0.003370274     0.116044592  0.027762757  0.033006379
    -2.138926502  8.959003326 -0.015626489    -0.000094907  0.111629137  0.018481956
    -2.173230335 -1.471859717  8.878723395     0.000043882  0.000207005  0.112673861
  length of vectors
     8.616453738  9.210808399  9.258565236     0.123800400  0.113148822  0.112674060

VASP's OUTCAR for polymorph S9, relaxed in r2SCAN+rVV10
  FREE ENERGIE OF THE ION-ELECTRON SYSTEM (eV)
  ---------------------------------------------------
  free  energy   TOTEN  =      -869.40190726 eV
  energy  without entropy=     -869.40190726  energy(sigma->0) =     -869.40190726
  in kB      -3.28611    -3.25081    -3.17742    -0.00733    -0.02348     0.15553
  external pressure =       -3.24 kB  Pullay stress =        0.00 kB
 VOLUME and BASIS-vectors are now :
 -----------------------------------------------------------------------------
  energy-cutoff  :      600.00
  volume of cell :      673.72
      direct lattice vectors                 reciprocal lattice vectors
     8.481180275 -0.007163419  0.004197590     0.117915235  0.027747617  0.032972687
    -2.105974454  8.960523770 -0.009301887     0.000085290  0.111639549  0.018191158
    -2.139925024 -1.443239145  8.867224249    -0.000055730  0.000103977  0.112778337
  length of vectors
     8.481184339  9.204683653  9.235252256     0.125543343  0.113111955  0.112778399

VASP's OUTCAR for polymorph F1, relaxed in r2SCAN+D3(BJ)
  FREE ENERGIE OF THE ION-ELECTRON SYSTEM (eV)
  ---------------------------------------------------
  free  energy   TOTEN  =      -884.84431769 eV
  energy  without entropy=     -884.84431769  energy(sigma->0) =     -884.84431769
 Edisp (eV)   -4.15395
  in kB      -3.08009    -2.87718    -2.95799     0.03869     0.03290    -0.05319
  external pressure =       -2.97 kB  Pullay stress =        0.00 kB
 VOLUME and BASIS-vectors are now :
 -----------------------------------------------------------------------------
  energy-cutoff  :      600.00
  volume of cell :      694.33
      direct lattice vectors                 reciprocal lattice vectors
     7.214248012 -0.005902997  0.000949815     0.138632429  0.027804134  0.037271072
    -1.430528279  7.156689880 -0.017921460     0.000110938  0.139817509  0.026328705
    -3.109969385 -2.531437890 13.456201222    -0.000009638  0.000184251  0.074347614
  length of vectors
     7.214250490  7.298283522 14.040991372     0.146222957  0.142274905  0.074347842

VASP's OUTCAR for polymorph F1, relaxed in r2SCAN+D4
  FREE ENERGIE OF THE ION-ELECTRON SYSTEM (eV)
  ---------------------------------------------------
  free  energy   TOTEN  =      -884.01650680 eV
  energy  without entropy=     -884.01650680  energy(sigma->0) =     -884.01650680
  Edisp (eV):   -3.31219
  in kB      -2.18648    -2.02538    -2.21928    -0.00455     0.05219    -0.05701
  external pressure =       -2.14 kB  Pullay stress =        0.00 kB
 VOLUME and BASIS-vectors are now :
 -----------------------------------------------------------------------------
  energy-cutoff  :      600.00
  volume of cell :      696.95
      direct lattice vectors                 reciprocal lattice vectors
     7.222154286 -0.009177733  0.000681570     0.138494746  0.027872620  0.037246374
    -1.435335942  7.165379866 -0.025007055     0.000175017  0.139687229  0.026426600
    -3.112746770 -2.546242445 13.479688449    -0.000006678  0.000257734  0.074232833
  length of vectors
     7.222160149  7.307768691 14.066788679     0.146099178  0.142165108  0.074233281

VASP's OUTCAR for polymorph F1, relaxed in r2SCAN+rVV10
  FREE ENERGIE OF THE ION-ELECTRON SYSTEM (eV)
  ---------------------------------------------------
  free  energy   TOTEN  =      -869.33664892 eV
  energy  without entropy=     -869.33664892  energy(sigma->0) =     -869.33664892
  in kB      -3.80942    -3.76003    -3.71530     0.08190     0.01712     0.02030
  external pressure =       -3.76 kB  Pullay stress =        0.00 kB
 VOLUME and BASIS-vectors are now :
 -----------------------------------------------------------------------------
  energy-cutoff  :      600.00
  volume of cell :      689.59
      direct lattice vectors                 reciprocal lattice vectors
     7.202420149  0.004879650  0.000728202     0.138819661  0.027718994  0.037372670
    -1.427179183  7.138967483  0.006302220    -0.000097521  0.140033665  0.026187973
    -3.108333951 -2.509442886 13.407045888    -0.000007494 -0.000067331  0.074573307
  length of vectors
     7.202421839  7.280229176 13.989564789     0.146410237  0.142461387  0.074573337

VASP's OUTCAR for polymorph S20, relaxed in r2SCAN+D3(BJ)
  FREE ENERGIE OF THE ION-ELECTRON SYSTEM (eV)
  ---------------------------------------------------
  free  energy   TOTEN  =      -442.38681673 eV
  energy  without entropy=     -442.38681673  energy(sigma->0) =     -442.38681673
 Edisp (eV)   -2.05672
  in kB      -2.37904    -2.16559    -2.12406     0.00000     0.00000     0.22854
  external pressure =       -2.22 kB  Pullay stress =        0.00 kB
 VOLUME and BASIS-vectors are now :
 -----------------------------------------------------------------------------
  energy-cutoff  :      600.00
  volume of cell :      350.49
      direct lattice vectors                 reciprocal lattice vectors
    -2.305704369 -0.000000000  6.845876462     0.000009997  0.000000000  0.146076701
     4.414791363 -5.798474301 -0.000302127     0.113258246 -0.086229579  0.038145595
     4.414791363  5.798474301 -0.000302127     0.113258246  0.086229579  0.038145595
  length of vectors
     7.223731527  7.287845161  7.287845161     0.146076701  0.147370475  0.147370475

VASP's OUTCAR for polymorph S20, relaxed in r2SCAN+D4
  FREE ENERGIE OF THE ION-ELECTRON SYSTEM (eV)
  ---------------------------------------------------
  free  energy   TOTEN  =      -441.97878644 eV
  energy  without entropy=     -441.97878644  energy(sigma->0) =     -441.97878644
  Edisp (eV):   -1.64011
  in kB      -2.62998    -2.50583    -2.65143    -0.00000     0.00000     0.29116
  external pressure =       -2.60 kB  Pullay stress =        0.00 kB
 VOLUME and BASIS-vectors are now :
 -----------------------------------------------------------------------------
  energy-cutoff  :      600.00
  volume of cell :      352.29
      direct lattice vectors                 reciprocal lattice vectors
    -2.312650592 -0.000000000  6.853936314    -0.000006793  0.000000000  0.145899268
     4.429607702 -5.801743021  0.000206252     0.112875040 -0.086180997  0.038086220
     4.429607702  5.801743021  0.000206252     0.112875040  0.086180997  0.038086220
  length of vectors
     7.233588028  7.299427821  7.299427821     0.145899268  0.147032306  0.147032306

VASP's OUTCAR for polymorph S20, relaxed in r2SCAN+rVV10
  FREE ENERGIE OF THE ION-ELECTRON SYSTEM (eV)
  ---------------------------------------------------
  free  energy   TOTEN  =      -434.62506937 eV
  energy  without entropy=     -434.62506937  energy(sigma->0) =     -434.62506937
  in kB      -1.94106    -2.19500    -2.27399    -0.11797    -0.27801    -0.09573
  external pressure =       -2.14 kB  Pullay stress =        0.00 kB
 VOLUME and BASIS-vectors are now :
 -----------------------------------------------------------------------------
  energy-cutoff  :      600.00
  volume of cell :      347.87
      direct lattice vectors                 reciprocal lattice vectors
     7.209417503 -0.000547872  0.007413437     0.138670497  0.027206061  0.037957352
    -1.398393643  7.133618084 -0.004260271    -0.000037528  0.140201947  0.046856687
    -1.407809136 -2.260847270  6.763652680    -0.000152016  0.000058490  0.147837016
  length of vectors
     7.209421335  7.269389926  7.269137123     0.146323057  0.147824681  0.147837105

VASP's OUTCAR for polymorph S22, relaxed in r2SCAN+D3(BJ)
  FREE ENERGIE OF THE ION-ELECTRON SYSTEM (eV)
  ---------------------------------------------------
  free  energy   TOTEN  =      -442.34867307 eV
  energy  without entropy=     -442.34867307  energy(sigma->0) =     -442.34867307
 Edisp (eV)   -2.09707
  in kB      -4.71998    -3.40982    -3.20677    -0.14521     0.37265     0.25868
  external pressure =       -3.78 kB  Pullay stress =        0.00 kB
 VOLUME and BASIS-vectors are now :
 -----------------------------------------------------------------------------
  energy-cutoff  :      600.00
  volume of cell :      344.04
      direct lattice vectors                 reciprocal lattice vectors
     5.818165210  0.000166449  0.009601465     0.171878285 -0.000891876 -0.001677707
     0.037514927  7.209163158  0.010920272     0.000069399  0.138779340 -0.044459363
     0.093745902  2.628996862  8.206526796    -0.000201186 -0.000183628  0.121915354
  length of vectors
     5.818173135  7.209269038  8.617859064     0.171888786  0.145726954  0.121915658

VASP's OUTCAR for polymorph S22, relaxed in r2SCAN+D4
  FREE ENERGIE OF THE ION-ELECTRON SYSTEM (eV)
  ---------------------------------------------------
  free  energy   TOTEN  =      -441.92907939 eV
  energy  without entropy=     -441.92907939  energy(sigma->0) =     -441.92907939
  Edisp (eV):   -1.66810
  in kB      -3.53754    -2.49645    -2.13441    -0.06353     0.19733     0.00754
  external pressure =       -2.72 kB  Pullay stress =        0.00 kB
 VOLUME and BASIS-vectors are now :
 -----------------------------------------------------------------------------
  energy-cutoff  :      600.00
  volume of cell :      345.92
      direct lattice vectors                 reciprocal lattice vectors
     5.813785643 -0.003764737  0.014895261     0.172009136 -0.000772796 -0.001823147
     0.032632426  7.217888905  0.019262005     0.000203539  0.138662224 -0.044396892
     0.099316258  2.641514315  8.250543040    -0.000311015 -0.000322330  0.121311085
  length of vectors
     5.813805943  7.217988372  8.663655236     0.172020534  0.145596490  0.121311912

VASP's OUTCAR for polymorph S22, relaxed in r2SCAN+rVV10
  FREE ENERGIE OF THE ION-ELECTRON SYSTEM (eV)
  ---------------------------------------------------
  free  energy   TOTEN  =      -434.61427017 eV
  energy  without entropy=     -434.61427017  energy(sigma->0) =     -434.61427017
  in kB      -4.16126    -2.78861    -2.09016     0.04004     0.09121     0.21549
  external pressure =       -3.01 kB  Pullay stress =        0.00 kB
 VOLUME and BASIS-vectors are now :
 -----------------------------------------------------------------------------
  energy-cutoff  :      600.00
  volume of cell :      339.85
      direct lattice vectors                 reciprocal lattice vectors
     5.819348122  0.012571482 -0.012369407     0.171837913 -0.000523892 -0.001774612
     0.021763540  7.186093415 -0.014050034    -0.000395944  0.139071013 -0.044934021
     0.091873406  2.624322049  8.121479876     0.000261032  0.000239793  0.123049831
  length of vectors
     5.819374847  7.186140106  8.535452086     0.171847875  0.146150504  0.123050341
